# Local structure and the atoms' vibrations: Ba5MgZnFeAgBr18, polymorph S40

The nominal charges in Ba5MgZnFeAgBr18 are Ba +2, Mg +2, Zn +2, Fe +2, Ag +2 and Br -1.

Local structure and the atoms' vibrations of polymorph S40: near contacts, from the learned potential's harmonic phonons
| Pair | Contacts in the primitive cell | Mean length (Å) | Static variance (Å²) | Thermal σ² at 20 K (Å²) | At 300 K | Range of lengths (Å) | Range of σ² at 300 K |
| --- | --- | --- | --- | --- | --- | --- | --- |
| Mg–Br | 5 | 2.605 | 0.0026 | 0.0041 | 0.0100 | 2.560 to 2.704 | 0.0081 to 0.0158 |
| Fe–Br | 4 | 2.374 | 0.0006 | 0.0020 | 0.0040 | 2.333 to 2.401 | 0.0036 to 0.0043 |
| Zn–Br | 4 | 2.407 | 0.0010 | 0.0022 | 0.0052 | 2.376 to 2.459 | 0.0043 to 0.0067 |
| Ag–Br | 5 | 2.832 | 0.0145 | 0.0047 | 0.0305 | 2.692 to 3.028 | 0.0136 to 0.0642 |
| Ba–Br | 45 | 3.385 | 0.0294 | 0.0040 | 0.0241 | 3.135 to 3.827 | 0.0090 to 0.0866 |

The atoms' vibrations in S40, where β is the reduced partition function ratio for a nominal isotope one unit heavier than the element's mean mass
| Element | Kinetic energy at 300 K (meV) | Mean force constant (N/m) | 1000 ln β per mass unit at 300 K | At 600 K |
| --- | --- | --- | --- | --- |
| Mg | 42.90 | 82 | 6.31 | 1.61 |
| Fe | 42.56 | 172 | 2.57 | 0.66 |
| Zn | 41.01 | 118 | 1.30 | 0.33 |
| Br | 39.69 | 58 | 0.44 | 0.11 |
| Ag | 39.17 | 34 | 0.14 | 0.04 |
| Ba | 39.32 | 60 | 0.15 | 0.04 |

Limits and warnings
The motion is harmonic, so the peaks are symmetric. These values have no error bar of their own. In a shaken cell the potential's harmonic forces are 1.01 times r²SCAN+rVV10's (with parallel spins, and U = 2.40 eV on Fe, from the calculation of U), and σ² goes as the inverse square root of that ratio when cold and as its inverse when hot.
The potential has no spins, so magnetic order, its heat capacity and its coupling to the lattice are left out.
In S40 55% of the rms force at 600 K isn't harmonic, so its values at that temperature and above are rough.
For Ag in S40 56% of the rms force isn't harmonic at 300 K, so that element's motion is rough from there.
No separate long-range electric term is added to the phonons, so the splitting of longitudinal from transverse optical modes is missing at Γ and rough near it.

Wall time and hardware
The phonons, the pair distributions and the neutron spectra together, in the learned potential, for S40 (27 atoms in the cell): 9 s on one H100 and 20 CPU cores, both shared with up to five other calculations.
